# A search for the first reaction for S2: TlPPo3

Its self-consistent runs, the preliminary ones and those for corrections included. Energies and band edges depend on the program, functional, cutoff and k-points. Identical rows are listed once. VASP's pressures are less well converged than its energies
| Program | Functional | Cutoff (eV) | Cell | Å³/atom | k-points | Energy (eV) | Pressure (GPa) | Largest force (eV/Å) |
| --- | --- | --- | --- | --- | --- | --- | --- | --- |
| VASP | r2scan+rvv10 (spin) | 500 | Po3 | 38.978 | 9 | −176.42415 |  | 0.1847 |
| VASP | r2scan+rvv10 | 600 | Po3 | 37.831 | 9 | −176.47221 | −0.032 | 0.0028 |
| VASP | r2scan+rvv10 | 600 | Po3 | 37.831 | 31 | −176.51426 | −0.192 | 0.0211 |
| VASP | r2scan+rvv10 (spin) | 500 | Tl8Po8 | 36.729 | 6 | −894.48234 |  | 0.0911 |
| VASP | r2scan+rvv10 | 600 | Tl8Po8 | 35.153 | 6 | −894.75648 | 0.026 | 0.0119 |
| VASP | r2scan+rvv10 | 600 | Tl8Po8 | 35.153 | 9 | −894.60685 | 0.101 | 0.0178 |
| VASP | r2scan+rvv10 | 600 | Tl8Po8 | 35.153 | 15 | −894.77607 | −0.004 | 0.0655 |
| VASP | r2scan+rvv10 | 600 | Tl8Po8 | 34.894 | 15 | −894.88982 | −0.040 | 0.0138 |
| VASP | r2scan+rvv10 (spin) | 500 | Tl32Po32 | 34.087 | 2 | −3579.14635 |  | 0.5466 |
| VASP | r2scan+rvv10 | 600 | Tl32Po32 | 34.965 | 2 | −3580.08646 | −0.010 | 0.0273 |
| VASP | r2scan+rvv10 | 600 | Tl32Po32 | 34.965 | 6 | −3579.35481 | 0.087 | 0.2055 |
| VASP | r2scan+rvv10 | 600 | Tl32Po32 | 34.965 | 11 | −3579.33018 | 0.112 | 0.1531 |
| VASP | r2scan+rvv10 (spin) | 500 | Po18Tl6 | 37.579 | 5 | −1375.94701 |  | 0.2414 |
| VASP | r2scan+rvv10 | 600 | Po18Tl6 | 36.644 | 6 | −1376.40906 | 0.008 | 0.0216 |
| VASP | r2scan+rvv10 | 600 | Po18Tl6 | 36.644 | 20 | −1375.88115 | 0.282 | 0.1108 |
| VASP | r2scan+rvv10 | 600 | Po18Tl6 | 36.923 | 20 | −1375.96107 | −0.038 | 0.0260 |
| VASP | r2scan+rvv10 (spin) | 500 | Ca10F5 | 28.522 | 6 | −161.09037 |  | 0.1513 |
| VASP | r2scan+rvv10 (spin) | 600 | Ca10F5 | 28.145 | 13 | −161.16098 | 0.001 | 0.0222 |
| VASP | r2scan+rvv10 | 500 | Ca10F5 | 28.145 | 21 | −160.84768 |  | 0.0863 |
| VASP | r2scan+rvv10 (spin) | 500 | Ca10F5 | 28.145 | 21 | −161.13120 |  | 0.0370 |
| VASP | r2scan+rvv10 (spin) | 600 | Ca10F5 | 28.145 | 36 | −161.15311 | −0.016 | 0.0381 |
| VASP | r2scan+rvv10 (spin) | 500 | Ca2F6 | 11.819 | 18 | −65.28829 |  | 0.0969 |
| VASP | r2scan+rvv10 (spin) | 600 | Ca2F6 | 11.754 | 32 | −65.27925 | −0.020 | 0.0066 |
| VASP | r2scan+rvv10 | 500 | Ca2F6 | 11.754 | 48 | −65.31796 |  | 0.0133 |
| VASP | r2scan+rvv10 (spin) | 500 | Ca2F6 | 11.754 | 48 | −65.28390 |  | 0.0110 |
| VASP | r2scan+rvv10 (spin) | 500 | Ca2F6 | 11.754 | 48 | −65.28541 |  | 0.0081 |
| VASP | r2scan+rvv10 (spin) | 500 | Ca2F6 | 11.754 | 48 | −65.31796 |  | 0.0141 |
| VASP | r2scan+rvv10 (spin) | 500 | Ca4F12 | 11.754 | 42 | −130.63603 |  | 0.0121 |
| VASP | r2scan+rvv10 (spin) | 500 | Ca2F6 | 11.754 | 53 | −65.28646 |  | 0.0108 |
| VASP | r2scan+rvv10 (spin) | 500 | Ca4F12 | 11.754 | 28 | −130.64431 |  | 0.0169 |
| VASP | r2scan+rvv10 | 600 | Ca2F6 | 11.754 | 138 | −65.28955 | −0.586 | 0.0094 |
| VASP | r2scan+rvv10 (spin) | 500 | Ca1F2 | 13.533 | 10 | −30.16720 |  | 0.0000 |
| VASP | r2scan+rvv10 | 600 | Ca1F2 | 13.219 | 8 | −30.17696 | 0.033 | 0.0000 |
| VASP | r2scan+rvv10 | 600 | Ca1F2 | 13.219 | 29 | −30.17706 | 0.017 | 0.0000 |
| VASP | r2scan+rvv10 (spin) | 500 | Ca4F8 | 12.305 | 12 | −120.42224 |  | 0.0464 |
| VASP | r2scan+rvv10 | 600 | Ca4F8 | 12.062 | 10 | −120.42164 | −0.067 | 0.0078 |
| VASP | r2scan+rvv10 | 600 | Ca4F8 | 12.062 | 36 | −120.42181 | −0.010 | 0.0057 |
| VASP | r2scan+rvv10 (spin) | 500 | Ca2F4 | 15.940 | 12 | −59.77253 |  | 0.0643 |
| VASP | r2scan+rvv10 | 600 | Ca2F4 | 15.615 | 9 | −59.76114 | 0.026 | 0.0021 |
| VASP | r2scan+rvv10 | 600 | Ca2F4 | 15.615 | 33 | −59.76117 | 0.016 | 0.0021 |
| VASP | r2scan+rvv10 (spin) | 500 | Po1Ca2F2 | 20.334 | 12 | −103.76203 |  | 0.1054 |
| VASP | r2scan+rvv10 | 600 | Po1Ca2F2 | 19.998 | 8 | −103.73939 | 0.002 | 0.0083 |
| VASP | r2scan+rvv10 | 600 | Po1Ca2F2 | 19.998 | 30 | −103.79866 | −0.127 | 0.0042 |
| VASP | r2scan+rvv10 (spin) | 500 | Ca2Tl2F6 | 17.499 | 6 | −178.32627 |  | 0.0399 |
| VASP | r2scan+rvv10 | 600 | Ca2Tl2F6 | 17.043 | 4 | −178.33792 | 0.057 | 0.0030 |
| VASP | r2scan+rvv10 | 600 | Ca2Tl2F6 | 17.043 | 19 | −178.33807 | 0.045 | 0.0029 |
| VASP | r2scan+rvv10 (spin) | 500 | Po4Tl12F28 | 18.021 | 5 | −1038.89758 |  | 1.2213 |
| VASP | r2scan+rvv10 | 600 | Po4Tl12F28 | 16.630 | 4 | −1040.61532 | 0.011 | 0.0190 |
| VASP | r2scan+rvv10 | 600 | Po4Tl12F28 | 16.630 | 12 | −1040.64083 | −0.067 | 0.0204 |
| VASP | r2scan+rvv10 (spin) | 500 | Ca2Tl2F6 | 17.759 | 6 | −178.31689 |  | 0.0456 |
| VASP | r2scan+rvv10 | 600 | Ca2Tl2F6 | 17.067 | 4 | −178.33882 | 0.080 | 0.0102 |
| VASP | r2scan+rvv10 | 600 | Ca2Tl2F6 | 17.067 | 19 | −178.33886 | 0.088 | 0.0101 |
| VASP | r2scan+rvv10 (spin) | 500 | Tl8Po20 | 39.662 | 4 | −1598.69313 |  | 0.2154 |
| VASP | r2scan+rvv10 | 600 | Tl8Po20 | 38.019 | 4 | −1599.28463 | −0.014 | 0.0174 |
| VASP | r2scan+rvv10 | 600 | Tl8Po20 | 38.052 | 4 | −1599.28556 | −0.022 | 0.0192 |
| VASP | r2scan+rvv10 | 600 | Tl8Po20 | 38.052 | 10 | −1599.32066 | −0.021 | 0.0332 |
